# Phonons of SO2 in DFT: Yb2Os3S8O24

Calculated with VASP (r²SCAN+rVV10) and phonopy.

## The displacements

| Run | Atom | Displacement (Å) | Energy above the undisplaced cell (meV) | Restoring force over displacement (eV/Å²) | Electronic steps |
| --- | --- | --- | --- | --- | --- |
| 1 | O 1 | −0.0115 −0.0114 −0.0118 | 3.16 | 14.363 | 10 |
| 2 | O 1 | 0.0115 0.0114 −0.0118 | 11.37 | 55.930 | 10 |
| 3 | O 1 | 0.0115 −0.0114 −0.0118 | 1.52 | 7.206 | 10 |
| 4 | S 33 | −0.0115 −0.0114 −0.0118 | 15.15 | 76.647 | 10 |
| 5 | S 33 | 0.0115 −0.0114 −0.0118 | 3.37 | 16.130 | 10 |
| 6 | O 1 | 0.0115 0.0114 0.0118 | 2.82 | 14.443 | 10 |
| 7 | O 1 | −0.0115 −0.0114 0.0118 | 12.78 | 63.880 | 10 |
| 8 | O 1 | −0.0115 0.0114 0.0118 | 1.48 | 6.738 | 10 |
| 9 | S 33 | 0.0115 0.0114 0.0118 | 14.05 | 68.416 | 10 |
| 10 | S 33 | −0.0115 0.0114 0.0118 | 3.50 | 17.152 | 10 |

## The run that the report quotes

```
DAV:   4    -0.361184535012E+03    0.28495E-02   -0.27853E-02   552   0.100E+00    0.343E-01
DAV:   5    -0.361184218542E+03    0.31647E-03   -0.23448E-03   536   0.225E-01    0.134E-01
DAV:   6    -0.361184191523E+03    0.27020E-04   -0.10793E-03   584   0.140E-01    0.480E-02
DAV:   7    -0.361184189423E+03    0.20996E-05   -0.38225E-05   544   0.281E-02    0.410E-02
DAV:   8    -0.361184198792E+03   -0.93693E-05   -0.11731E-05   528   0.144E-02    0.193E-02
DAV:   9    -0.361184195935E+03    0.28569E-05   -0.28536E-05   576   0.262E-02    0.935E-03
DAV:  10    -0.361184194605E+03    0.13307E-05   -0.12138E-06   272   0.470E-03
   1 F= -.36118419E+03 E0= -.36118419E+03  d E =-.631923E-21
```

```
  FREE ENERGIE OF THE ION-ELECTRON SYSTEM (eV)
  ---------------------------------------------------
  free  energy   TOTEN  =      -361.18419460 eV

  energy  without entropy=     -361.18419460  energy(sigma->0) =     -361.18419460
 POSITION                                       TOTAL-FORCE (eV/Angst)
 -----------------------------------------------------------------------------------
      3.76163      0.88855     -9.69559        -0.285228     -0.301688      0.150822
      9.60211     -2.00596    -12.68614         0.009945      0.012770      0.000029
      3.76163     -4.90046    -15.67669         0.011103      0.008583     -0.001233
      3.76163     -2.00596    -12.68614         0.007917      0.008197      0.003230
      3.76163     -2.00596     -6.70504         0.005370      0.003647     -0.000134
     -2.07885     -4.90046     -9.69559         0.009164      0.008407      0.001626
      3.76163     -7.79496    -12.68614         0.009446      0.007188     -0.003748
      3.76163     -4.90046     -9.69559         0.009705      0.010893     -0.001718
      2.07885     -0.88855     -9.69559        -0.704580     -0.743244     -0.727547
      2.07885      2.00596     -6.70504        -0.006237     -0.002672      0.006115
      7.91933     -0.88855     -9.69559        -0.006834     -0.006987      0.001244
      2.07885     -3.78305    -12.68614        -0.003420     -0.005933      0.005485
      2.07885     -3.78305     -6.70504        -0.009450     -0.008878     -0.003468
      2.07885     -0.88855     -3.71449        -0.008392     -0.007325      0.000746
     -3.76163     -3.78305     -6.70504        -0.008131     -0.010762     -0.002993
      2.07885     -6.67755     -9.69559        -0.007672     -0.005509      0.001411
      6.68187     -3.78305    -15.67669         0.004718     -0.012746     -0.003417
      6.68187     -0.88855    -12.68614         0.008466     -0.008674     -0.002759
      6.68187      2.00596     -9.69559         0.008940     -0.007209     -0.000749
      0.84139     -0.88855    -12.68614         0.010718     -0.008621      0.003171
      0.84139     -0.88855     -6.70504         0.006359     -0.010299     -0.004688
      6.68187     -3.78305     -9.69559         0.007281     -0.006327      0.000251
      0.84139     -6.67755    -12.68614         0.012155     -0.011573     -0.001120
      0.84139     -3.78305     -9.69559         0.010347     -0.003946      0.000188
      4.99909     -2.00596     -9.69559        -0.013019      0.004648     -0.003260
      4.99909      0.88855     -6.70504        -0.002516      0.004295      0.007701
     -0.84139     -2.00596     -9.69559        -0.004181      0.010375     -0.000155
      4.99909     -4.90046    -12.68614        -0.008337      0.007448     -0.001082
      4.99909     -4.90046     -6.70504        -0.005412      0.004255      0.004672
     -0.84139     -7.79496     -9.69559        -0.006289      0.006926      0.000112
     -0.84139     -4.90046     -6.70504        -0.007264      0.008106     -0.003774
     -0.84139     -2.00596     -3.71449        -0.007475      0.008944     -0.000990
      2.90875     -0.01139     -8.94688         1.010386      1.069664      0.584538
      2.92024      2.89450     -5.94457        -0.004455     -0.011332     -0.007389
      2.92024     -5.78900    -14.91622        -0.005718     -0.001549      0.000908
      2.92024     -2.89450    -11.92567        -0.002858     -0.007435     -0.013023
      2.92024     -2.89450     -5.94457         0.003489      0.003749      0.004158
     -2.92024     -5.78900     -8.93512         0.000439      0.000294     -0.001455
     -2.92024     -2.89450     -5.94457        -0.000054      0.001637      0.009794
      2.92024     -5.78900     -8.93512        -0.001906     -0.006713      0.001398
      5.84048      0.00000    -11.92567        -0.000975      0.003061      0.005765
      5.84048      2.89450     -8.93512        -0.006095     -0.006496     -0.000205
      0.00000     -0.00000    -11.92567        -0.008501      0.006202     -0.011145
      5.84048     -2.89450    -14.91622        -0.000228      0.001659      0.002072
      5.84048     -2.89450     -8.93512         0.001840     -0.000442      0.001808
      0.00000     -5.78900    -11.92567        -0.010730      0.006768     -0.007813
      0.00000     -2.89450     -8.93512        -0.013140     -0.013240      0.004167
     -0.00000     -0.00000     -5.94457         0.001310      0.001881      0.002451
 -----------------------------------------------------------------------------------
    total drift:                                0.000020     -0.000270     -0.014358
```

## Frequencies at the wave vectors that the supercell holds, in THz

(0.500, 0.500, 0.000): 1.13 1.31 1.99 2.22 2.29 2.44 3.09 3.74 3.94 3.99 4.17 5.17 15.80 16.39 34.69 34.85 39.00 39.63

(0.250, −0.250, 0.500): 1.55 1.55 1.98 1.98 2.95 2.95 3.33 3.33 3.90 3.90 4.72 4.72 15.95 15.95 34.64 34.64 39.48 39.48

(−0.250, −0.250, 0.500): 1.83 1.83 2.35 2.35 2.76 2.76 3.22 3.22 3.92 3.92 4.91 4.91 16.05 16.05 34.69 34.69 39.36 39.36

(0.500, 0.000, 0.000): 1.95 1.95 2.31 2.31 2.56 2.56 3.46 3.46 3.78 3.78 4.98 4.98 16.04 16.04 34.67 34.67 39.41 39.41
